# More states and competing phases in DFT: Cs3ReS3F

DFT here is VASP in r²SCAN+rVV10.

S10, as DFT relaxed it:
Pm; a 15.059, b 7.895, c 16.822, α 90.0, β 90.1, γ 90.0
Cs 1b 0.951 0.500 0.972
Cs 1a 0.972 0.000 0.993
Cs 1a 0.481 0.000 0.187
Cs 1b 0.432 0.500 0.190
Cs 1a 0.308 0.000 0.519
Cs 1b 0.279 0.500 0.494
Cs 1a 0.302 0.000 0.019
Cs 1b 0.296 0.500 0.993
Cs 1a 0.035 0.000 0.694
Cs 1b 0.053 0.500 0.730
Cs 1a 0.023 0.000 0.216
Cs 1b 0.054 0.500 0.216
Cs 1b 0.799 0.500 0.674
Cs 1a 0.790 0.000 0.644
Cs 1b 0.799 0.500 0.145
Cs 1a 0.781 0.000 0.177
Cs 1b 0.524 0.500 0.456
Cs 1a 0.558 0.000 0.448
Cs 1b 0.556 0.500 0.947
Cs 1a 0.538 0.000 0.963
Cs 1b 0.974 0.500 0.487
Cs 1a 0.939 0.000 0.468
Cs 1a 0.478 0.000 0.682
Cs 1b 0.433 0.500 0.689
Re 2c 0.758 0.852 0.866
Re 2c 0.253 0.149 0.802
Re 2c 0.249 0.148 0.303
Re 2c 0.749 0.648 0.365
S 2c 0.233 0.769 0.678
S 2c 0.889 0.217 0.819
S 2c 0.732 0.283 0.490
S 2c 0.381 0.780 0.348
S 2c 0.385 0.220 0.847
S 2c 0.740 0.780 0.991
S 2c 0.145 0.219 0.882
S 2c 0.140 0.218 0.383
S 2c 0.880 0.717 0.318
S 2c 0.228 0.224 0.179
S 2c 0.638 0.718 0.286
S 2c 0.647 0.778 0.788
F 2c 0.445 0.743 0.057
F 2c 0.946 0.262 0.112
F 2c 0.940 0.745 0.608
F 2c 0.444 0.253 0.557
Cs has 6 or 8 S/F at 2.85–4.21 Å; Re has 3 S at 2.19–2.20 Å; Re–Re contacts of 2.34–2.35 Å.

The relaxation of S10 on the coarser k-mesh, printed by the script:
step    energy/eV  volume/Å³  force/(eV/Å)  pressure/GPa  cycles
   1  -1367.52824   1965.373        0.2375         0.278      11
   2  -1367.56248   2004.931        0.2151        -0.121      14
   3  -1367.59255   2004.747        0.1132         -0.08      14
   4  -1367.60014   1998.143        0.0808         0.094      12
   5  -1367.60493   2000.092        0.0144         0.032      15

VASP's OSZICAR for S10, on the final 3×2×2 k-mesh:
       N       E                     dE             d eps       ncg     rms          rms(c)
DAV:   1    -0.136775924434E+04   -0.13678E+04   -0.15917E+01  5985   0.113E+01    0.542E+01
DAV:   2    -0.136767555947E+04    0.83685E-01   -0.11568E+00  8580   0.283E+00    0.428E+01
DAV:   3    -0.136801237971E+04   -0.33682E+00   -0.13571E+00  7050   0.310E+00    0.129E+01
DAV:   4    -0.136777206812E+04    0.24031E+00   -0.10808E+00  7425   0.292E+00    0.530E+00
DAV:   5    -0.136763819765E+04    0.13387E+00   -0.21506E-01  6615   0.133E+00    0.370E+00
DAV:   6    -0.136764129292E+04   -0.30953E-02   -0.38949E-02  7665   0.543E-01    0.555E-01
DAV:   7    -0.136764142767E+04   -0.13475E-03   -0.73428E-03  8340   0.212E-01    0.638E-01
DAV:   8    -0.136764141996E+04    0.77037E-05   -0.82948E-04  7095   0.753E-02    0.264E-01
DAV:   9    -0.136764142609E+04   -0.61217E-05   -0.15122E-04  6180   0.318E-02
   1 F= -.13676414E+04 E0= -.13676414E+04  d E =-.730115E-23

S11, as DFT relaxed it:
P21; a 7.975, b 7.782, c 16.305, α 90.0, β 104.1, γ 90.0
Cs 2a 0.519 0.233 0.038
Cs 2a 0.398 0.130 0.796
Cs 2a 0.106 0.512 0.211
Cs 2a 0.257 0.507 0.515
Cs 2a 0.267 0.005 0.535
Cs 2a 0.998 0.750 0.996
Re 2a 0.001 0.005 0.293
Re 2a 0.707 0.505 0.707
S 2a 0.396 0.774 0.367
S 2a 0.396 0.245 0.358
S 2a 0.294 0.984 0.160
S 2a 0.038 0.745 0.642
S 2a 0.030 0.274 0.633
S 2a 0.134 0.484 0.840
F 2a 0.221 0.014 0.925
F 2a 0.703 0.014 0.925
Cs has 6 or 8 S/F at 2.94–4.14 Å; Re has 3 S at 2.18–2.20 Å; Re–Re contacts of 2.33 Å.

The relaxation of S11 on the coarser k-mesh, printed by the script:
step    energy/eV  volume/Å³  force/(eV/Å)  pressure/GPa  cycles
   1  -1367.64746   1939.348        0.2382         0.228      13
   2  -1367.66706   1978.383        0.2186        -0.189      16
   3  -1367.71795   1961.787        0.0149         0.076      13
   4  -1367.72007    1962.67        0.0092         0.038      15

VASP's OSZICAR for S11, on the final 3×2×2 k-mesh:
       N       E                     dE             d eps       ncg     rms          rms(c)
DAV:   1    -0.136893015615E+04   -0.13689E+04   -0.16642E+01  5895   0.110E+01    0.530E+01
DAV:   2    -0.136790752654E+04    0.10226E+01   -0.24022E+00  8415   0.534E+00    0.427E+01
DAV:   3    -0.137093518300E+04   -0.30277E+01   -0.50615E+00  6630   0.625E+00    0.245E+01
DAV:   4    -0.136864099323E+04    0.22942E+01   -0.51068E+00  6930   0.606E+00    0.108E+01
DAV:   5    -0.136773255700E+04    0.90844E+00   -0.16716E+00  6570   0.366E+00    0.513E+00
DAV:   6    -0.136773726383E+04   -0.47068E-02   -0.41389E-01  6945   0.159E+00    0.338E+00
DAV:   7    -0.136774185279E+04   -0.45890E-02   -0.68309E-02  8070   0.621E-01    0.805E-01
DAV:   8    -0.136774352076E+04   -0.16680E-02   -0.13136E-02  8295   0.324E-01    0.532E-01
DAV:   9    -0.136774217379E+04    0.13470E-02   -0.27327E-03  6945   0.163E-01    0.581E-01
DAV:  10    -0.136774225303E+04   -0.79237E-04   -0.10526E-03  6840   0.968E-02    0.260E-01
DAV:  11    -0.136774212134E+04    0.13170E-03   -0.26891E-04  6120   0.542E-02    0.141E-01
DAV:  12    -0.136774212701E+04   -0.56723E-05   -0.51870E-05  5580   0.246E-02
   1 F= -.13677421E+04 E0= -.13677421E+04  d E =-.104244E-11

S12, as DFT relaxed it:
Cmc21; a 7.889, b 16.889, c 14.995, α 90.0, β 90.0, γ 90.0
Cs 4a 0.000 0.866 0.487
Cs 4a 0.500 0.607 0.600
Cs 4a 0.000 0.840 0.842
Cs 4a 0.500 0.843 0.513
Cs 4a 0.500 0.810 0.835
Cs 4a 0.500 0.863 0.080
Re 8b 0.852 0.530 0.799
S 8b 0.721 0.952 0.688
S 8b 0.717 0.983 0.930
S 8b 0.778 0.655 0.782
F 8b 0.249 0.724 0.485
Cs has 8 S/F at 2.84–4.00 Å; Re has 3 S at 2.19–2.20 Å; Re–Re contacts of 2.34 Å.

The relaxation of S12 on the coarser k-mesh, printed by the script:
step   energy/eV  volume/Å³  force/(eV/Å)  pressure/GPa  cycles
   1   -683.7349    981.855        0.2201         0.275      11
   2  -683.75553    1001.62        0.2012        -0.124      13
   3  -683.77266    998.872        0.0622         0.036      12
   4  -683.77422    998.906        0.0133         0.051      14

VASP's OSZICAR for S12, on the final 3×3×2 k-mesh:
       N       E                     dE             d eps       ncg     rms          rms(c)
DAV:   1    -0.684192556250E+03   -0.68419E+03   -0.91439E+00  2972   0.105E+01    0.335E+01
DAV:   2    -0.683837129885E+03    0.35543E+00   -0.90039E-01  4160   0.470E+00    0.300E+01
DAV:   3    -0.684025890707E+03   -0.18876E+00   -0.76725E-01  3588   0.338E+00    0.167E+01
DAV:   4    -0.683948615343E+03    0.77275E-01   -0.85816E-01  3544   0.325E+00    0.530E+00
DAV:   5    -0.683780516613E+03    0.16810E+00   -0.24763E-01  3508   0.208E+00    0.442E+00
DAV:   6    -0.683790305251E+03   -0.97886E-02   -0.43805E-02  3616   0.530E-01    0.185E+00
DAV:   7    -0.683789901901E+03    0.40335E-03   -0.45999E-03  4060   0.322E-01    0.365E-01
DAV:   8    -0.683789865576E+03    0.36325E-04   -0.66177E-04  3944   0.792E-02    0.567E-01
DAV:   9    -0.683789849582E+03    0.15994E-04   -0.20293E-04  3616   0.393E-02    0.632E-02
DAV:  10    -0.683789843823E+03    0.57585E-05   -0.45031E-05  2904   0.226E-02
   1 F= -.68378984E+03 E0= -.68378984E+03  d E =-.786991E-28

S14, as DFT relaxed it:
P1; a 8.105, b 8.712, c 14.722, α 94.4, β 98.3, γ 100.9
Cs 0.286 0.067 0.841
Cs 0.272 0.684 0.936
Cs 0.753 0.921 0.869
Cs 0.127 0.833 0.583
Cs 0.595 0.768 0.605
Cs 0.235 0.453 0.679
Cs 0.317 0.041 0.132
Cs 0.743 0.322 0.057
Cs 0.778 0.928 0.155
Cs 0.921 0.148 0.413
Cs 0.447 0.207 0.389
Cs 0.806 0.525 0.315
Re 0.236 0.549 0.204
Re 0.308 0.700 0.346
Re 0.805 0.431 0.788
Re 0.732 0.275 0.646
S 0.905 0.107 0.658
S 0.795 0.443 0.546
S 0.461 0.161 0.630
S 0.986 0.319 0.870
S 0.572 0.438 0.847
S 0.928 0.659 0.752
S 0.135 0.867 0.337
S 0.249 0.530 0.446
S 0.577 0.817 0.359
S 0.049 0.660 0.127
S 0.471 0.564 0.144
S 0.117 0.313 0.233
F 0.543 0.999 0.001
F 0.083 0.944 0.972
F 0.675 0.194 0.253
F 0.370 0.786 0.739
Cs has 6 to 8 S/F at 2.77–3.89 Å; Re has 3 S at 2.18–2.21 Å; Re–Re contacts of 2.33 Å.

The relaxation of S14 on the coarser k-mesh, printed by the script:
step   energy/eV  volume/Å³  force/(eV/Å)  pressure/GPa  cycles
   1   -683.7632    991.652        0.2179         0.223      12
   2   -683.7718   1011.616        0.1919        -0.171      14
   3  -683.79407    1004.27        0.0248         0.031      14

VASP's OSZICAR for S14, on the final 3×3×2 k-mesh:
       N       E                     dE             d eps       ncg     rms          rms(c)
DAV:   1    -0.684033626459E+03   -0.68403E+03   -0.86428E+00  3796   0.103E+01    0.341E+01
DAV:   2    -0.683822574230E+03    0.21105E+00   -0.69499E-01  5104   0.426E+00    0.296E+01
DAV:   3    -0.684086618042E+03   -0.26404E+00   -0.89163E-01  4444   0.394E+00    0.120E+01
DAV:   4    -0.684030549042E+03    0.56069E-01   -0.98590E-01  4664   0.416E+00    0.425E+00
DAV:   5    -0.683860672361E+03    0.16988E+00   -0.53178E-01  3940   0.278E+00    0.605E+00
DAV:   6    -0.683790021345E+03    0.70651E-01   -0.97072E-02  4168   0.137E+00    0.937E-01
DAV:   7    -0.683796529518E+03   -0.65082E-02   -0.29735E-02  4696   0.655E-01    0.992E-01
DAV:   8    -0.683796813984E+03   -0.28447E-03   -0.38383E-03  5088   0.185E-01    0.604E-01
DAV:   9    -0.683796741005E+03    0.72979E-04   -0.18612E-04  4384   0.481E-02    0.459E-01
DAV:  10    -0.683796741078E+03   -0.72654E-07   -0.81112E-04  4832   0.946E-02    0.327E-01
DAV:  11    -0.683796675827E+03    0.65251E-04   -0.18306E-04  4384   0.664E-02    0.129E-01
DAV:  12    -0.683796664464E+03    0.11363E-04   -0.12636E-04  3968   0.453E-02    0.978E-02
DAV:  13    -0.683796657494E+03    0.69707E-05   -0.46826E-05  3688   0.290E-02
   1 F= -.68379666E+03 E0= -.68379666E+03  d E =-.488684E-23

S15, as DFT relaxed it:
P1; a 8.105, b 8.712, c 14.722, α 94.4, β 98.3, γ 100.9
Cs 0.286 0.067 0.841
Cs 0.272 0.684 0.936
Cs 0.753 0.921 0.869
Cs 0.127 0.833 0.583
Cs 0.595 0.768 0.605
Cs 0.235 0.453 0.679
Cs 0.317 0.041 0.132
Cs 0.743 0.322 0.057
Cs 0.778 0.928 0.155
Cs 0.921 0.148 0.413
Cs 0.447 0.207 0.389
Cs 0.806 0.525 0.315
Re 0.236 0.549 0.204
Re 0.308 0.700 0.346
Re 0.805 0.431 0.788
Re 0.732 0.275 0.646
S 0.905 0.107 0.658
S 0.795 0.443 0.546
S 0.461 0.161 0.630
S 0.986 0.319 0.870
S 0.572 0.438 0.847
S 0.928 0.659 0.752
S 0.135 0.867 0.337
S 0.249 0.530 0.446
S 0.577 0.817 0.359
S 0.049 0.660 0.127
S 0.471 0.564 0.144
S 0.117 0.313 0.233
F 0.543 0.999 0.001
F 0.083 0.944 0.972
F 0.675 0.194 0.253
F 0.370 0.786 0.739
Cs has 6 to 8 S/F at 2.77–3.89 Å; Re has 3 S at 2.18–2.21 Å; Re–Re contacts of 2.33 Å.

The relaxation of S15 on the coarser k-mesh, printed by the script:
step   energy/eV  volume/Å³  force/(eV/Å)  pressure/GPa  cycles
   1   -683.7632    991.652        0.2179         0.223      12
   2  -683.77182   1011.616        0.1923        -0.171      14
   3  -683.79408   1004.272        0.0251         0.031      14

VASP's OSZICAR for S15, on the final 3×3×2 k-mesh:
       N       E                     dE             d eps       ncg     rms          rms(c)
DAV:   1    -0.683901004039E+03   -0.68390E+03   -0.85090E+00  3760   0.102E+01    0.349E+01
DAV:   2    -0.683873044405E+03    0.27960E-01   -0.67488E-01  5264   0.426E+00    0.291E+01
DAV:   3    -0.685924204890E+03   -0.20512E+01   -0.35456E+00  4160   0.688E+00    0.136E+01
DAV:   4    -0.683958096380E+03    0.19661E+01   -0.41829E+00  4440   0.646E+00    0.885E+00
DAV:   5    -0.683778604265E+03    0.17949E+00   -0.92097E-01  4160   0.305E+00    0.397E+00
DAV:   6    -0.683800973692E+03   -0.22369E-01   -0.16547E-01  4560   0.115E+00    0.159E+00
DAV:   7    -0.683799666429E+03    0.13073E-02   -0.33792E-02  4872   0.843E-01    0.112E+00
DAV:   8    -0.683796449400E+03    0.32170E-02   -0.76462E-03  4328   0.315E-01    0.766E-01
DAV:   9    -0.683796872435E+03   -0.42304E-03   -0.11763E-03  4480   0.106E-01    0.349E-01
DAV:  10    -0.683796695407E+03    0.17703E-03   -0.10502E-03  4456   0.120E-01    0.143E-01
DAV:  11    -0.683796683010E+03    0.12398E-04   -0.27994E-04  3880   0.762E-02    0.193E-01
DAV:  12    -0.683796682557E+03    0.45269E-06   -0.54261E-05  3800   0.257E-02
   1 F= -.68379668E+03 E0= -.68379668E+03  d E =-.949160E-30

S18, as DFT relaxed it:
Pmn21; a 7.935, b 15.721, c 7.741, α 90.0, β 90.0, γ 90.0
Cs 2a 0.000 0.523 0.020
Cs 2a 0.500 0.284 0.175
Cs 2a 0.500 0.708 0.732
Cs 2a 0.500 0.015 0.748
Cs 2a 0.500 0.508 0.012
Cs 2a 0.500 0.031 0.249
Re 4b 0.353 0.790 0.254
S 4b 0.714 0.867 0.481
S 4b 0.719 0.852 0.009
S 4b 0.716 0.656 0.286
F 4b 0.259 0.422 0.252
Cs has 8 S/F at 2.91–4.03 Å; Re has 3 S at 2.18–2.21 Å; Re–Re contacts of 2.34 Å.

The relaxation of S18 on the coarser k-mesh, printed by the script:
step   energy/eV  volume/Å³  force/(eV/Å)  pressure/GPa  cycles
   1  -683.76816    952.674        0.2405         0.247      10
   2  -683.78296    971.852        0.2256        -0.189      14
   3  -683.80208    967.716         0.043        -0.046      13
   4  -683.80207    964.314        0.0516         0.089      13
   5  -683.80544     965.65        0.0047         0.037      13

VASP's OSZICAR for S18, on the final 3×3×2 k-mesh:
       N       E                     dE             d eps       ncg     rms          rms(c)
DAV:   1    -0.683895283199E+03   -0.68390E+03   -0.84245E+00  3088   0.103E+01    0.345E+01
DAV:   2    -0.683832047259E+03    0.63236E-01   -0.58181E-01  3944   0.348E+00    0.292E+01
DAV:   3    -0.683855961087E+03   -0.23914E-01   -0.49384E-01  3656   0.232E+00    0.778E+00
DAV:   4    -0.683826188367E+03    0.29773E-01   -0.25135E-01  3584   0.228E+00    0.573E+00
DAV:   5    -0.683819382153E+03    0.68062E-02   -0.42448E-02  3728   0.864E-01    0.149E+00
DAV:   6    -0.683816431136E+03    0.29510E-02   -0.11031E-02  3864   0.460E-01    0.783E-01
DAV:   7    -0.683816417445E+03    0.13691E-04   -0.13616E-03  3544   0.120E-01    0.267E-01
DAV:   8    -0.683816385698E+03    0.31747E-04   -0.51274E-04  3936   0.809E-02    0.745E-02
DAV:   9    -0.683816377073E+03    0.86248E-05   -0.13403E-04  3536   0.463E-02    0.404E-02
DAV:  10    -0.683816378360E+03   -0.12876E-05   -0.30183E-05  2576   0.160E-02
   1 F= -.68381638E+03 E0= -.68381638E+03  d E =-.580857E-29

S20, as DFT relaxed it:
Cm; a 17.211, b 7.880, c 8.681, α 90.0, β 120.0, γ 90.0
Cs 2a 0.613 0.000 0.429
Cs 2a 0.761 0.000 0.195
Cs 2a 0.986 0.000 0.889
Cs 2a 0.516 0.000 0.892
Cs 2a 0.749 0.500 0.229
Cs 2a 0.574 0.500 0.377
Re 4b 0.784 0.649 0.839
S 4b 0.650 0.280 0.791
S 4b 0.808 0.279 0.622
S 4b 0.894 0.283 0.103
F 4b 0.617 0.245 0.172
Cs has 8 S/F at 2.88–4.03 Å; Re has 3 S at 2.20 Å; Re–Re contacts of 2.34 Å.

The relaxation of S20 on the coarser k-mesh, printed by the script:
step   energy/eV  volume/Å³  force/(eV/Å)  pressure/GPa  cycles
   1  -341.85833    500.614        0.2126         0.273      12
   2  -341.86712    510.693        0.2014        -0.098      13
   3  -341.87379    510.447         0.045        -0.014      12
   4  -341.87554     509.71        0.0129         0.034      14

VASP's OSZICAR for S20, on the final 4×3×3 k-mesh:
       N       E                     dE             d eps       ncg     rms          rms(c)
DAV:   1    -0.341921327098E+03   -0.34192E+03   -0.43037E+00  3800   0.991E+00    0.256E+01
DAV:   2    -0.341885261345E+03    0.36066E-01   -0.21872E-01  4984   0.308E+00    0.214E+01
DAV:   3    -0.341930115161E+03   -0.44854E-01   -0.33809E-01  4232   0.262E+00    0.584E+00
DAV:   4    -0.341898669701E+03    0.31445E-01   -0.23929E-01  4368   0.245E+00    0.329E+00
DAV:   5    -0.341874619810E+03    0.24050E-01   -0.61846E-02  4072   0.110E+00    0.113E+00
DAV:   6    -0.341875689661E+03   -0.10699E-02   -0.98422E-03  4872   0.501E-01    0.291E-01
DAV:   7    -0.341875626343E+03    0.63319E-04   -0.15631E-03  5072   0.197E-01    0.182E-01
DAV:   8    -0.341875600137E+03    0.26206E-04   -0.32728E-04  4680   0.105E-01    0.883E-02
DAV:   9    -0.341875599581E+03    0.55563E-06   -0.62163E-05  3952   0.292E-02    0.605E-02
DAV:  10    -0.341875598771E+03    0.80997E-06   -0.75861E-06  2584   0.170E-02
   1 F= -.34187560E+03 E0= -.34187560E+03  d E =-.206875E-11

S21, as DFT relaxed it:
Cm; a 46.908, b 7.896, c 7.822, α 90.0, β 94.1, γ 90.0
Cs 2a 0.252 0.500 0.932
Cs 2a 0.269 0.000 0.451
Cs 2a 0.190 0.500 0.563
Cs 2a 0.267 0.000 0.923
Cs 2a 0.194 0.000 0.640
Cs 2a 0.266 0.500 0.456
Cs 2a 0.086 0.000 0.110
Cs 2a 0.102 0.500 0.596
Cs 2a 0.028 0.500 0.343
Cs 2a 0.101 0.500 0.111
Cs 2a 0.023 0.000 0.414
Cs 2a 0.098 0.000 0.614
Cs 2a 0.436 0.500 0.308
Cs 2a 0.433 0.500 0.789
Cs 2a 0.361 0.500 0.466
Cs 2a 0.431 0.000 0.287
Cs 2a 0.356 0.000 0.404
Cs 2a 0.418 0.000 0.778
Re 4b 0.170 0.852 0.138
Re 4b 0.003 0.352 0.826
Re 4b 0.337 0.352 0.980
S 4b 0.309 0.717 0.183
S 4b 0.215 0.217 0.187
S 4b 0.318 0.275 0.726
S 4b 0.144 0.213 0.353
S 4b 0.048 0.282 0.820
S 4b 0.149 0.773 0.891
S 4b 0.478 0.787 0.589
S 4b 0.381 0.283 0.045
S 4b 0.481 0.227 0.054
F 4b 0.239 0.750 0.664
F 4b 0.072 0.753 0.364
F 4b 0.405 0.752 0.510
Cs has 6 or 8 S/F at 2.86–4.04 Å; Re has 3 S at 2.19–2.21 Å; Re–Re contacts of 2.34 Å.

The relaxation of S21 on the coarser k-mesh, printed by the script:
step    energy/eV  volume/Å³  force/(eV/Å)  pressure/GPa  cycles
   1  -1025.70302   1422.078        0.2156         0.255      11
   2  -1025.72925   1450.706        0.2089        -0.186      14
   3  -1025.74941   1447.285        0.0734        -0.037      15
   4  -1025.75156   1442.955        0.0811         0.114      15
   5  -1025.75581   1444.879        0.0105         0.037      14

VASP's OSZICAR for S21, on the final 3×3×1 k-mesh:
       N       E                     dE             d eps       ncg     rms          rms(c)
DAV:   1    -0.102682046710E+04   -0.10268E+04   -0.12616E+01  2712   0.113E+01    0.481E+01
DAV:   2    -0.102582656733E+04    0.99390E+00   -0.19396E+00  3792   0.541E+00    0.388E+01
DAV:   3    -0.102706707047E+04   -0.12405E+01   -0.22854E+00  3144   0.500E+00    0.195E+01
DAV:   4    -0.102574590744E+04    0.13212E+01   -0.15483E+00  3248   0.407E+00    0.956E+00
DAV:   5    -0.102576642200E+04   -0.20515E-01   -0.51413E-01  3384   0.195E+00    0.931E+00
DAV:   6    -0.102577181008E+04   -0.53881E-02   -0.60719E-02  3600   0.564E-01    0.439E+00
DAV:   7    -0.102576942681E+04    0.23833E-02   -0.81790E-03  3640   0.387E-01    0.201E+00
DAV:   8    -0.102576946338E+04   -0.36575E-04   -0.27435E-03  3840   0.128E-01    0.111E+00
DAV:   9    -0.102576945242E+04    0.10963E-04   -0.84380E-04  3504   0.115E-01    0.416E-01
DAV:  10    -0.102576941945E+04    0.32968E-04   -0.36472E-04  2672   0.808E-02    0.511E-01
DAV:  11    -0.102576941342E+04    0.60363E-05   -0.66083E-05  2600   0.251E-02
   1 F= -.10257694E+04 E0= -.10257694E+04  d E =-.331090E-12

S22, as DFT relaxed it:
Ima2; a 7.985, b 31.830, c 7.650, α 90.0, β 90.0, γ 90.0
Cs 4b 0.250 0.855 0.388
Cs 4b 0.250 0.767 0.006
Cs 4b 0.750 0.646 0.802
Cs 4b 0.250 0.986 0.803
Cs 4b 0.250 0.509 0.791
Cs 4b 0.750 0.753 0.028
Re 8c 0.896 0.604 0.288
S 8c 0.533 0.574 0.537
S 8c 0.537 0.567 0.056
S 8c 0.535 0.670 0.259
F 8c 0.490 0.787 0.290
Cs has 6 or 8 S/F at 2.97–3.97 Å; Re has 3 S at 2.18–2.21 Å; Re–Re contacts of 2.33 Å.

The relaxation of S22 on the coarser k-mesh, printed by the script:
step   energy/eV  volume/Å³  force/(eV/Å)  pressure/GPa  cycles
   1  -683.71607    961.009         0.214         0.256      14
   2  -683.71978    980.349        0.1995        -0.152      15
   3  -683.74977     976.25        0.0598        -0.061      12
   4  -683.75133    972.178        0.0144         0.028      11

VASP's OSZICAR for S22, on the final 3×3×2 k-mesh:
       N       E                     dE             d eps       ncg     rms          rms(c)
DAV:   1    -0.683868426926E+03   -0.68387E+03   -0.86617E+00  3880   0.103E+01    0.345E+01
DAV:   2    -0.683786894060E+03    0.81533E-01   -0.65050E-01  4884   0.383E+00    0.288E+01
DAV:   3    -0.684010769575E+03   -0.22388E+00   -0.76454E-01  4280   0.346E+00    0.805E+00
DAV:   4    -0.684171806412E+03   -0.16104E+00   -0.12601E+00  4312   0.433E+00    0.900E+00
DAV:   5    -0.683731579819E+03    0.44023E+00   -0.35399E-01  4280   0.247E+00    0.234E+00
DAV:   6    -0.683763508619E+03   -0.31929E-01   -0.10681E-01  4232   0.101E+00    0.102E+00
DAV:   7    -0.683762035440E+03    0.14732E-02   -0.23066E-02  4984   0.544E-01    0.531E-01
DAV:   8    -0.683761858431E+03    0.17701E-03   -0.27896E-03  4464   0.195E-01    0.483E-01
DAV:   9    -0.683761859058E+03   -0.62688E-06   -0.73107E-04  4576   0.826E-02    0.468E-01
DAV:  10    -0.683761855654E+03    0.34039E-05   -0.11692E-04  4544   0.368E-02    0.220E-01
DAV:  11    -0.683761846355E+03    0.92995E-05   -0.20316E-05  3032   0.208E-02
   1 F= -.68376185E+03 E0= -.68376185E+03  d E =-.178072E-26

S928, as DFT relaxed it:
Imm2; a 6.001, b 11.217, c 13.008, α 90.0, β 90.0, γ 90.0
Cs 4d 0.000 0.681 0.113
Cs 2b 0.000 0.500 0.809
Cs 4d 0.500 0.682 0.884
Cs 2a 0.500 0.500 0.193
Re 4c 0.775 0.500 0.501
S 2b 0.000 0.500 0.349
S 2a 0.500 0.500 0.643
S 4d 0.000 0.141 0.922
S 4d 0.500 0.851 0.085
F 4c 0.749 0.500 0.999
Cs has 6 or 7 S/F at 2.89–3.75 Å; Re has 6 S at 2.39–2.51 Å; Re–Re contacts of 2.70 Å.

The relaxation of S928 on the coarser k-mesh, printed by the script:
step   energy/eV  volume/Å³  force/(eV/Å)  pressure/GPa  cycles
   1  -340.74489    431.668        1.0865         1.008      24
   2  -340.75409    440.356        1.0696         0.367       5
   3  -340.85957    437.258         0.352        -0.013      12
   4  -340.86889    437.459        0.0614         0.035      15
   5  -340.86939    437.796        0.0073         0.039      18

VASP's OSZICAR for S928, on the final 5×3×3 k-mesh:
       N       E                     dE             d eps       ncg     rms          rms(c)
DAV:   1     0.183083047529E+04    0.18308E+04   -0.58951E+04  5848   0.157E+03
DAV:   2    -0.286516992635E+02   -0.18595E+04   -0.17915E+04  8632   0.521E+02
DAV:   3    -0.380908776892E+03   -0.35226E+03   -0.34674E+03  9024   0.273E+02
DAV:   4    -0.398998445797E+03   -0.18090E+02   -0.17404E+02  8960   0.654E+01
DAV:   5    -0.399752018813E+03   -0.75357E+00   -0.73993E+00  9040   0.136E+01
DAV:   6    -0.399796387087E+03   -0.44368E-01   -0.43730E-01  9048   0.271E+00    0.778E+01
DAV:   7    -0.343870810625E+03    0.55926E+02   -0.17373E+01  7536   0.161E+01    0.516E+01
DAV:   8    -0.341380749547E+03    0.24901E+01   -0.10999E+01  8464   0.183E+01    0.403E+01
DAV:   9    -0.341083208515E+03    0.29754E+00   -0.95777E+00  8648   0.159E+01    0.353E+01
DAV:  10    -0.341593594957E+03   -0.51039E+00   -0.21734E+00  7472   0.608E+00    0.527E+01
DAV:  11    -0.340937000306E+03    0.65659E+00   -0.25397E+00  7040   0.743E+00    0.161E+01
DAV:  12    -0.340920477414E+03    0.16523E-01   -0.47851E-01  8784   0.428E+00    0.950E+00
DAV:  13    -0.340881472536E+03    0.39005E-01   -0.17663E-01  8392   0.228E+00    0.630E+00
DAV:  14    -0.340877227159E+03    0.42454E-02   -0.63349E-02  8768   0.119E+00    0.532E+00
DAV:  15    -0.340875460271E+03    0.17669E-02   -0.93493E-03  8496   0.574E-01    0.390E+00
DAV:  16    -0.340875130758E+03    0.32951E-03   -0.13716E-03  9072   0.225E-01    0.317E+00
DAV:  17    -0.340875982885E+03   -0.85213E-03   -0.18105E-03  7432   0.225E-01    0.154E+00
DAV:  18    -0.340875736482E+03    0.24640E-03   -0.61945E-04  7536   0.109E-01    0.138E+00
DAV:  19    -0.340875745137E+03   -0.86550E-05   -0.35223E-04  7504   0.746E-02    0.660E-01
DAV:  20    -0.340875640638E+03    0.10450E-03   -0.21380E-04  8752   0.869E-02    0.347E-01
DAV:  21    -0.340875589257E+03    0.51381E-04   -0.39040E-04  8520   0.109E-01    0.813E-02
DAV:  22    -0.340875605558E+03   -0.16301E-04   -0.50073E-05  7248   0.333E-02    0.100E-01
DAV:  23    -0.340875616738E+03   -0.11180E-04   -0.17248E-05  5768   0.241E-02    0.467E-02
DAV:  24    -0.340875617604E+03   -0.86552E-06   -0.67703E-06  4032   0.155E-02
   1 F= -.34087562E+03 E0= -.34087562E+03  d E =-.789785E-17  mag=     4.0000

Cs2ReS4, as DFT relaxed it:
Pnma; a 10.009, b 7.142, c 12.615, α 90.0, β 90.0, γ 90.0
Cs 4c 0.844 0.750 0.101
Cs 4c 0.464 0.250 0.169
Re 4c 0.254 0.750 0.081
S 4c 0.791 0.250 0.088
S 4c 0.469 0.750 0.107
S 8d 0.164 0.505 0.153
Cs has 9 or 10 S at 3.42–3.99 Å; Re has 4 S at 2.17–2.18 Å.

The relaxation of Cs2ReS4 on the coarser k-mesh, printed by the script:
step   energy/eV  volume/Å³  force/(eV/Å)  pressure/GPa  cycles
   1  -578.53388     951.11        0.2213        -0.434      30
   2  -578.61274    932.213        0.2322        -0.146       5
   3  -578.70895    907.133        0.0396        -0.009      18
   4  -578.70979    899.665        0.0214         0.117      16
   5  -578.71177    901.765        0.0061         0.043      16

VASP's OSZICAR for Cs2ReS4, on the final 5×4×3 k-mesh:
       N       E                     dE             d eps       ncg     rms          rms(c)
DAV:   1     0.276324666443E+04    0.27632E+04   -0.99736E+04 11224   0.153E+03
DAV:   2    -0.191190879784E+03   -0.29544E+04   -0.28401E+04 16168   0.424E+02
DAV:   3    -0.659794362487E+03   -0.46860E+03   -0.46490E+03 16092   0.205E+02
DAV:   4    -0.671972308743E+03   -0.12178E+02   -0.11972E+02 13480   0.336E+01
DAV:   5    -0.672625850424E+03   -0.65354E+00   -0.65178E+00 16672   0.861E+00
DAV:   6    -0.672635417216E+03   -0.95668E-02   -0.95424E-02 13720   0.804E-01    0.126E+02
DAV:   7    -0.579276874640E+03    0.93359E+02   -0.27854E+01 12048   0.140E+01    0.737E+01
DAV:   8    -0.578792674609E+03    0.48420E+00   -0.14654E+01 14544   0.885E+00    0.444E+01
DAV:   9    -0.578591501279E+03    0.20117E+00   -0.23546E+00 12536   0.401E+00    0.290E+01
DAV:  10    -0.578705662600E+03   -0.11416E+00   -0.22247E+00 13056   0.341E+00    0.212E+01
DAV:  11    -0.578764259440E+03   -0.58597E-01   -0.25910E-01 15088   0.149E+00    0.186E+01
DAV:  12    -0.578745465046E+03    0.18794E-01   -0.18310E-01 11992   0.117E+00    0.109E+01
DAV:  13    -0.578666749229E+03    0.78716E-01   -0.47383E-01 12120   0.149E+00    0.130E+01
DAV:  14    -0.578673893455E+03   -0.71442E-02   -0.10767E-01 14560   0.831E-01    0.140E+01
DAV:  15    -0.578675360836E+03   -0.14674E-02   -0.64266E-03 12248   0.232E-01    0.133E+01
DAV:  16    -0.578676877398E+03   -0.15166E-02   -0.17004E-03 12776   0.121E-01    0.137E+01
DAV:  17    -0.578678200805E+03   -0.13234E-02   -0.17055E-03 12648   0.115E-01    0.139E+01
DAV:  18    -0.578677913915E+03    0.28689E-03   -0.22443E-04 13168   0.440E-02    0.141E+01
DAV:  19    -0.578677800523E+03    0.11339E-03   -0.50315E-05 11344   0.216E-02    0.142E+01
DAV:  20    -0.578677554415E+03    0.24611E-03   -0.25745E-05  8392   0.191E-02    0.144E+01
DAV:  21    -0.578677643305E+03   -0.88890E-04   -0.96595E-06  6872   0.126E-02    0.142E+01
DAV:  22    -0.578677828796E+03   -0.18549E-03   -0.22790E-05  8160   0.157E-02    0.139E+01
DAV:  23    -0.578679199177E+03   -0.13704E-02   -0.93555E-04 11184   0.898E-02    0.119E+01
DAV:  24    -0.578681406066E+03   -0.22069E-02   -0.24235E-03 11740   0.137E-01    0.892E+00
DAV:  25    -0.578682927915E+03   -0.15218E-02   -0.23145E-03 12600   0.128E-01    0.621E+00
DAV:  26    -0.578683741710E+03   -0.81380E-03   -0.20544E-03 11712   0.121E-01    0.384E+00
DAV:  27    -0.578684063850E+03   -0.32214E-03   -0.12925E-03 12592   0.977E-02    0.195E+00
DAV:  28    -0.578684140519E+03   -0.76668E-04   -0.46286E-04 12776   0.605E-02    0.850E-01
DAV:  29    -0.578684151689E+03   -0.11171E-04   -0.79102E-05 12184   0.269E-02    0.315E-01
DAV:  30    -0.578684154047E+03   -0.23576E-05   -0.60781E-06  7040   0.853E-03
   1 F= -.57868415E+03 E0= -.57864909E+03  d E =-.701219E-01  mag=     4.0011
